# Phonons of MgO in DFT: Li4MgN2O8

Calculated with VASP (r²SCAN+rVV10) and phonopy.

## The displacements

| Run | Atom | Displacement (Å) | Energy above the undisplaced cell (meV) | Restoring force over displacement (eV/Å²) | Electronic steps |
| --- | --- | --- | --- | --- | --- |
| 1 | O 1 | 0.0000 0.0141 0.0141 | 2.54 | 12.865 | 8 |
| 2 | Mg 28 | 0.0000 0.0141 0.0141 | 2.44 | 12.419 | 9 |
| 3 | O 1 | 0.0000 −0.0141 −0.0141 | 2.54 | 12.864 | 8 |
| 4 | Mg 28 | 0.0000 −0.0141 −0.0141 | 2.44 | 12.419 | 9 |

## The run that the report quotes

```
DAV:   2    -0.429153539358E+03    0.74975E-01   -0.24831E-01  4072   0.252E+00    0.100E+00
DAV:   3    -0.429139703410E+03    0.13836E-01   -0.60469E-02  3912   0.719E-01    0.605E-01
DAV:   4    -0.429147047390E+03   -0.73440E-02   -0.74373E-02  3992   0.159E+00    0.686E-01
DAV:   5    -0.429137110659E+03    0.99367E-02   -0.44280E-02  3968   0.105E+00    0.608E-02
DAV:   6    -0.429137060379E+03    0.50279E-04   -0.91230E-04  3464   0.154E-01    0.266E-02
DAV:   7    -0.429137041569E+03    0.18811E-04   -0.28229E-05  3952   0.319E-02    0.103E-02
DAV:   8    -0.429137040223E+03    0.13454E-05   -0.26061E-06  2408   0.925E-03
   1 F= -.42913704E+03 E0= -.42913704E+03  d E =-.450710E-11
```

```
  FREE ENERGIE OF THE ION-ELECTRON SYSTEM (eV)
  ---------------------------------------------------
  free  energy   TOTEN  =      -429.13704022 eV

  energy  without entropy=     -429.13704022  energy(sigma->0) =     -429.13704022
 POSITION                                       TOTAL-FORCE (eV/Angst)
 -----------------------------------------------------------------------------------
      0.00000      0.01414      0.01414         0.000000     -0.181934     -0.181934
      0.00000      2.09348      2.09348         0.000000      0.030775      0.030775
      0.00000      4.18695      4.18695         0.000000      0.029973      0.029973
      2.09348      0.00000      2.09348         0.017994     -0.005490      0.012429
      2.09348      2.09348      4.18695         0.000039      0.002700      0.002732
      2.09348      4.18695      6.28043        -0.017874      0.012420     -0.005346
      4.18695      0.00000      4.18695         0.017874     -0.005346      0.012420
      4.18695      2.09348      6.28043        -0.017994      0.012429     -0.005490
      4.18695      4.18695      8.37391        -0.000039      0.002732      0.002700
      2.09348      2.09348      0.00000         0.017994      0.012429     -0.005490
      2.09348      4.18695      2.09348         0.000039      0.002732      0.002700
      2.09348      6.28043      4.18695        -0.017874     -0.005346      0.012420
      4.18695      2.09348      2.09348         0.002373      0.000362      0.000362
      4.18695      4.18695      4.18695        -0.002353      0.000340      0.000340
      4.18695      6.28043      6.28043        -0.000032     -0.000850     -0.000850
      6.28043      2.09348      4.18695         0.000000     -0.005626     -0.005386
      6.28043      4.18695      6.28043         0.000000      0.004761     -0.000870
      6.28043      6.28043      8.37391        -0.000000     -0.000834      0.004759
      4.18695      4.18695      0.00000         0.017874      0.012420     -0.005346
      4.18695      6.28043      2.09348        -0.017994     -0.005490      0.012429
      4.18695      8.37391      4.18695        -0.000039      0.002700      0.002732
      6.28043      4.18695      2.09348         0.000000     -0.005386     -0.005626
      6.28043      6.28043      4.18695         0.000000     -0.000870      0.004761
      6.28043      8.37391      6.28043         0.000000      0.004759     -0.000834
      8.37391      4.18695      4.18695         0.002353      0.000340      0.000340
      8.37391      6.28043      6.28043         0.000032     -0.000850     -0.000850
      8.37391      8.37391      8.37391        -0.002373      0.000362      0.000362
      2.09348      2.09348      2.09348        -0.009371     -0.005359     -0.005359
      2.09348      4.18695      4.18695         0.009187     -0.005376     -0.005376
      2.09348      6.28043      6.28043        -0.000105      0.020032      0.020032
      4.18695      2.09348      4.18695        -0.000060      0.003922      0.003904
      4.18695      4.18695      6.28043         0.005245     -0.003812     -0.000007
      4.18695      6.28043      8.37391        -0.005208     -0.000046     -0.003822
      6.28043      2.09348      6.28043         0.000000      0.024457      0.019983
      6.28043      4.18695      8.37391         0.000000     -0.009108     -0.008977
      6.28043      6.28043     10.46739         0.000000      0.020051      0.020620
      4.18695      4.18695      2.09348        -0.000060      0.003904      0.003922
      4.18695      6.28043      4.18695         0.005245     -0.000007     -0.003812
      4.18695      8.37391      6.28043        -0.005208     -0.003822     -0.000046
      6.28043      4.18695      4.18695         0.000000      0.001460      0.001460
      6.28043      6.28043      6.28043         0.000000     -0.002925     -0.002925
      6.28043      8.37391      8.37391         0.000000      0.001359      0.001359
      8.37391      4.18695      6.28043        -0.005245     -0.003812     -0.000007
      8.37391      6.28043      8.37391         0.005208     -0.000046     -0.003822
      8.37391      8.37391     10.46739         0.000060      0.003922      0.003904
      6.28043      6.28043      2.09348         0.000000      0.019983      0.024457
      6.28043      8.37391      4.18695         0.000000     -0.008977     -0.009108
      6.28043     10.46739      6.28043         0.000000      0.020620      0.020051
      8.37391      6.28043      4.18695        -0.005245     -0.000007     -0.003812
      8.37391      8.37391      6.28043         0.005208     -0.003822     -0.000046
      8.37391     10.46739      8.37391         0.000060      0.003904      0.003922
     10.46739      6.28043      6.28043         0.000105      0.020032      0.020032
     10.46739      8.37391      8.37391         0.009371     -0.005359     -0.005359
     10.46739     10.46739     10.46739        -0.009187     -0.005376     -0.005376
 -----------------------------------------------------------------------------------
    total drift:                                0.000000      0.002655      0.002654
```

## Frequencies at the wave vectors that the supercell holds, in THz

(0.000, −0.333, 0.000): 7.18 7.18 11.89 11.89 12.88 20.03

(0.000, −0.333, −0.333): 8.00 8.00 12.18 13.60 13.60 17.90

(0.333, −0.333, −0.333): 9.10 11.76 12.48 13.01 15.66 15.97

Further known sources of error: the phonons' missing dipole–dipole term.
